# A search for the full decomposition for F1-1: K6CaPbSe4O12F2

Its self-consistent runs, the preliminary ones and those for corrections included. Energies and band edges depend on the cutoff and k-points, and different programs and functionals share no zero
| Program | Functional | Cutoff (eV) | Cell | Å³/atom | k-points | Energy (eV) | Pressure (GPa) | Largest force (eV/Å) |
| --- | --- | --- | --- | --- | --- | --- | --- | --- |
| VASP | r2scan+rvv10 (spin) | 500 | Ca1F2 | 13.533 | 10 | −30.16720 |  | 0.0000 |
| VASP | r2scan+rvv10 | 600 | Ca1F2 | 13.219 | 8 | −30.17697 | 0.034 | 0.0000 |
| VASP | r2scan+rvv10 | 600 | Ca1F2 | 13.219 | 29 | −30.17707 | 0.015 | 0.0000 |
| VASP | r2scan+rvv10 (spin) | 500 | K4Se2O6 | 18.960 | 8 | −115.28566 |  | 0.1335 |
| VASP | r2scan+rvv10 | 600 | K4Se2O6 | 18.366 | 6 | −115.31293 | −0.014 | 0.0035 |
| VASP | r2scan+rvv10 | 600 | K4Se2O6 | 18.366 | 23 | −115.31324 | 0.005 | 0.0033 |
| VASP | r2scan+rvv10 (spin) | 500 | Pb2Se2O6 | 15.970 | 14 | −185.67066 |  | 0.1150 |
| VASP | r2scan+rvv10 | 600 | Pb2Se2O6 | 15.567 | 11 | −185.69575 | 0.042 | 0.0100 |
| VASP | r2scan+rvv10 | 600 | Pb2Se2O6 | 15.567 | 48 | −185.69539 | 0.017 | 0.0103 |
| VASP | r2scan+rvv10 (spin) | 500 | K2Se1 | 37.683 | 8 | −34.35633 |  | 0.0000 |
| VASP | r2scan+rvv10 | 600 | K2Se1 | 36.934 | 4 | −34.35852 | 0.007 | 0.0000 |
| VASP | r2scan+rvv10 | 600 | K2Se1 | 36.934 | 16 | −34.36234 | 0.018 | 0.0000 |
| VASP | r2scan+rvv10 (spin) | 500 | K32Pb8Se24 | 36.755 | 3 | −1118.87280 |  | 0.0618 |
| VASP | r2scan+rvv10 | 600 | K32Pb8Se24 | 34.956 | 2 | −1119.26842 | 0.016 | 0.0091 |
| VASP | r2scan+rvv10 | 600 | K32Pb8Se24 | 34.956 | 6 | −1119.23650 | 0.023 | 0.0115 |
| VASP | r2scan+rvv10 (spin) | 500 | K12Pb2Se8 | 36.179 | 4 | −348.52759 |  | 0.0540 |
| VASP | r2scan+rvv10 | 600 | K12Pb2Se8 | 35.220 | 4 | −348.60380 | −0.002 | 0.0084 |
| VASP | r2scan+rvv10 | 600 | K12Pb2Se8 | 35.220 | 9 | −348.59876 | 0.005 | 0.0175 |
